# A search for the easiest sulfiding for F1-1: SrEuCdSe3O9

Its self-consistent runs, the preliminary ones and those for corrections included. Energies and band edges depend on the program, functional, cutoff and k-points
| Program | Functional | Cutoff (eV) | Cell | Å³/atom | k-points | Energy (eV) | Pressure (GPa) | Largest force (eV/Å) |
| --- | --- | --- | --- | --- | --- | --- | --- | --- |
| VASP | r2scan+rvv10 (spin) | 500 | Cd4Se4O12 | 13.596 | 10 | −228.21478 |  | 0.0965 |
| VASP | r2scan+rvv10 | 600 | Cd4Se4O12 | 13.405 | 8 | −228.22321 | 0.041 | 0.0242 |
| VASP | r2scan+rvv10 | 600 | Cd4Se4O12 | 13.405 | 20 | −228.22293 | 0.012 | 0.0241 |
| VASP | r2scan+rvv10 (spin) | 500 | Eu4Se4O12 | 14.646 | 8 | −322.65259 |  | 0.0907 |
| VASP | r2scan+rvv10 (spin) | 600 | Eu4Se4O12 | 14.347 | 12 | −322.75766 | −0.132 | 0.0106 |
| VASP | r2scan+rvv10 (spin) | 500 | Eu4Se4O12 | 14.347 | 18 | −322.68906 |  | 0.0256 |
| VASP | r2scan+rvv10 (spin) | 500 | Eu4Se4O12 | 14.347 | 18 | −322.69983 |  | 0.0247 |
| VASP | r2scan+rvv10 (spin) | 500 | Eu4Se4O12 | 14.347 | 18 | −322.69348 |  | 0.0276 |
| VASP | r2scan+rvv10 (spin) | 600 | Eu4Se4O12 | 14.347 | 42 | −322.75725 | −0.208 | 0.0087 |
| VASP | r2scan+rvv10 (spin) | 500 | Sr2Se2O6 | 15.346 | 14 | −123.10687 |  | 0.1273 |
| VASP | r2scan+rvv10 | 600 | Sr2Se2O6 | 15.009 | 11 | −123.12702 | −0.010 | 0.0089 |
| VASP | r2scan+rvv10 | 600 | Sr2Se2O6 | 15.009 | 48 | −123.12686 | −0.022 | 0.0089 |
| VASP | r2scan+rvv10 (spin) | 500 | Eu2Se2O6 | 14.699 | 14 | −161.32620 |  | 0.0882 |
| VASP | r2scan+rvv10 (spin) | 600 | Eu2Se2O6 | 14.272 | 22 | −161.38241 | 0.051 | 0.0328 |
| VASP | r2scan+rvv10 (spin) | 500 | Eu2Se2O6 | 14.272 | 32 | −161.34194 |  | 0.0313 |
| VASP | r2scan+rvv10 (spin) | 500 | Eu2Se2O6 | 14.272 | 32 | −161.35100 |  | 0.0396 |
| VASP | r2scan+rvv10 (spin) | 500 | Eu4Se4O12 | 14.272 | 20 | −322.69907 |  | 0.0684 |
| VASP | r2scan+rvv10 (spin) | 500 | Eu2Se2O6 | 14.272 | 35 | −161.34953 |  | 0.0193 |
| VASP | r2scan+rvv10 (spin) | 600 | Eu2Se2O6 | 14.272 | 105 | −161.38124 | 0.099 | 0.0125 |
| VASP | r2scan+rvv10 (spin) | 500 | Sr4Cd4Se8O24 | 16.444 | 5 | −473.91631 |  | 0.1078 |
| VASP | r2scan+rvv10 | 600 | Sr4Cd4Se8O24 | 16.000 | 4 | −473.97314 | 0.005 | 0.0200 |
| VASP | r2scan+rvv10 | 600 | Sr4Cd4Se8O24 | 16.000 | 17 | −473.97246 | −0.019 | 0.0185 |
| VASP | r2scan+rvv10 | 600 | S1H2 | 650.000 | 1 | −14.82476 | −0.001 | 0.0002 |
| VASP | r2scan+rvv10 | 600 | O1H2 | 650.000 | 1 | −15.06426 | −0.002 | 0.0012 |
| VASP | r2scan+rvv10 (spin) | 500 | Cd2Se2 | 28.817 | 10 | −70.71082 |  | 0.0145 |
| VASP | r2scan+rvv10 | 600 | Cd2Se2 | 28.473 | 8 | −70.68607 | 0.001 | 0.0010 |
| VASP | r2scan+rvv10 | 600 | Cd2Se2 | 28.473 | 24 | −70.72804 | −0.090 | 0.0140 |
| VASP | r2scan+rvv10 (spin) | 500 | Sr4S4O16 | 12.811 | 10 | −261.16329 |  | 0.1912 |
| VASP | r2scan+rvv10 | 600 | Sr4S4O16 | 12.584 | 6 | −261.28341 | −0.085 | 0.0241 |
| VASP | r2scan+rvv10 | 600 | Sr4S4O16 | 12.584 | 20 | −261.28515 | −0.142 | 0.0241 |
| VASP | r2scan+rvv10 (spin) | 500 | Eu6Se1O12 | 13.975 | 6 | −369.77157 |  | 0.0877 |
| VASP | r2scan+rvv10 (spin) | 600 | Eu6Se1O12 | 13.839 | 6 | −369.82107 | 0.112 | 0.0254 |
| VASP | r2scan+rvv10 (spin) | 600 | Eu6Se1O12 | 13.839 | 26 | −369.82122 | −0.046 | 0.0246 |
| VASP | r2scan+rvv10 (spin) | 500 | Eu6Se1O12 | 13.839 | 12 | −369.65823 |  | 0.0569 |
| VASP | r2scan+rvv10 (spin) | 500 | Eu6Se1O12 | 13.839 | 12 | −369.78878 |  | 0.0272 |
| VASP | r2scan+rvv10 (spin) | 500 | Eu12Se2O24 | 13.839 | 6 | −739.29437 |  | 0.0862 |
| VASP | r2scan+rvv10 (spin) | 500 | Eu12Se2O24 | 13.839 | 6 | −739.44723 |  | 0.0320 |
| VASP | r2scan+rvv10 (spin) | 600 | Eu6Se1O12 | 13.839 | 19 | −369.82099 | 0.124 | 0.0239 |
